# Carrier masses: Sn2B2OF8, polymorph S1

The nominal charges in Sn2B2OF8 are Sn +2, B +3, O -2 and F -1.

Band edges (VASP, r²SCAN with spin–orbit coupling; interpolated by BoltzTraP2)
| State | Share that it stands for at 300 K | k-points | Valence top (eV) | Conduction bottom (eV) | Gap (eV) | Fit's miss at held-out points (meV) |
| --- | --- | --- | --- | --- | --- | --- |
| S1 | 1.00 | 591 | 0.961 | 5.615 | 4.654 | 0.3 |

Effective masses at 300 K and a net doping of 10¹⁷ per cm³, in mₑ (BoltzTraP2; the conductivity mass is the harmonic mean of three perpendicular axes; k and [u v w], a lattice direction within 8°, refer to the cell that was run, which may be oblique and unlike the conventional one, and directions in round brackets are Cartesian in its frame; ± is the largest change with a tenth of the k-points left out)
| State | Carriers | Edge's character in the run that relaxed the cell | Edge at k | Valleys there, with spin | Band's width (eV) | Conductivity mass | Lightest | Heaviest | Density-of-states mass |
| --- | --- | --- | --- | --- | --- | --- | --- | --- | --- |
| S1 | holes | F p 41%, Sn s 38%, Sn p 11% | (0, 0.5, 0.5) | 2 | 0.80 | 1.97 ± 0.01 | 0.75 along [1 2 2] | over 30 along [−1 2 −2] | 4.7 |
| S1 | electrons | Sn p 72%, F p 11% | (0.381, 0.125, −0.222) | 2 | 0.62 | 1.43 ± 0.01 | 0.78 along (−0.24, 0.63, 0.74) | 8.0 along [−1 1 −2] | 2.4 |

The undoped crystal, with the gap for atoms at rest widened by 2.49 eV, as the dielectric-dependent hybrid of r²SCAN widens it
| State | T (K) | Gap (eV) | N_c (per cm³) | N_v (per cm³) | Carriers of each kind (per cm³) |
| --- | --- | --- | --- | --- | --- |
| S1 | 300 | 7.14 | 9.1×10¹⁹ | 2.5×10²⁰ | 1.6×10⁻⁴⁰ |
| S1 | 600 | 7.14 | 3.6×10²⁰ | 6.9×10²⁰ | 5.1×10⁻¹⁰ |
| S1 | 900 | 7.14 | 7.7×10²⁰ | 1.2×10²¹ | 9.9 |

The doped crystal at 300 K with one time between collisions (none for a conductivity mass over 3, and no Hall factor across an axis with such a mass)
| State | Carriers | Hall factor at 10¹⁷, for a field along the lightest, middle and heaviest axes |
| --- | --- | --- |
| S1 | electrons | none, none, 1.01 |

No mobility from the Boltzmann equation
For holes and electrons: It would need the static permittivity and the elastic constants of this cell from DFT.

Wall time and hardware
VASP, r²SCAN with spin–orbit coupling, the density and the bands at 591 k-points, with their fit; 13 atoms; 2884 s on 60 CPUs (AMD EPYC)
BoltzTraP2, four fits of the bands with their transport sums; 13 atoms; 23 s on 4 CPUs (Intel Xeon)
BoltzTraP2, one fit with the sums for the Hall factor; 13 atoms; 27 s on 16 CPUs (AMD EPYC)
